# Inelastic neutron scattering: V2Fe5Te2S8, polymorph S651

The nominal charges in V2Fe5Te2S8 are V +5, Fe +2, Te -2 and S -2.

Inelastic neutron scattering of polymorph S651: peaks of a powder's coherent one-phonon spectrum at 20 K, from the learned potential's phonons, averaged over Q from 2 to 10 1/Å
A peak is a bin, 0.54 meV wide, that stands over three combined standard errors above the dip between it and any higher one. The search starts after the first bin that lies wholly above 0.1 THz, and at most the ten highest are listed.
| Energy (meV) | THz | S (fm² per meV and atom) | Standard error of S over ten batches of directions |
| --- | --- | --- | --- |
| 3.5 | 0.85 | 0.0851 | ±0.0056 |
| 6.2 | 1.51 | 0.0931 | ±0.0061 |
| 10.0 | 2.43 | 0.2553 | ±0.0061 |
| 12.8 | 3.09 | 0.2503 | ±0.0063 |
| 16.0 | 3.87 | 0.2447 | ±0.0073 |
| 19.8 | 4.79 | 0.1221 | ±0.0038 |
| 29.6 | 7.15 | 0.0280 | ±0.0011 |
| 31.2 | 7.55 | 0.0279 | ±0.0005 |
| 33.9 | 8.20 | 0.0286 | ±0.0009 |
| 35.6 | 8.60 | 0.0288 | ±0.0008 |

Limits and warnings
The bars cover the sampling alone. Incoherent scattering, absorption, scattering by several phonons and the modes' widths are left out, as is which Q and E an instrument can reach.
For these phonons DFT's structure of S651 was relaxed afresh in the learned potential, which changed it by −0.5% in volume and up to 0.69 Å in an atom's place. The phonons are those of the result, which can differ from the search's structure too.
With the force constants interpolated between the supercell's own wave vectors, S651 has imaginary modes down to 2.01i THz, which are left out of any sum that meets them. At q = (1/5, −4/15, 4/15) in the conventional cell's reciprocal axes, interpolation gives 2.01i THz, and a supercell that holds that wave vector gives 2.00i THz. So the structure may distort when cold, and values that hang on the lowest modes are unsure.
In S651 44% of the rms force at 600 K isn't harmonic, so its values at that temperature and above are rough.
For Te in S651 46% of the rms force isn't harmonic at 300 K, so that element's motion is rough from there.
No separate long-range electric term is added to the phonons, so the splitting of longitudinal from transverse optical modes is missing at Γ and rough near it.
The potential has no spins, and magnetic scattering is left out.

Wall time and hardware
The phonons, the pair distributions and the neutron spectra together, in the learned potential, for S651 (34 atoms in the cell): 46 s on one H100 and 20 CPU cores, both shared with up to five other calculations.


Relaxed in the learned potential, S651 has the same structure as S693 and S604, with no atom over 0.01 Å from its counterpart. So
  these values are that one structure's, and can't tell those polymorphs apart.